# A search under pressure: Na5Zn3CuSi3Se3Cl18

DFT here is VASP in r²SCAN+rVV10.

S1 at 5 GPa, as DFT relaxed it:
P1; a 6.395, b 8.977, c 12.489, α 95.8, β 101.4, γ 98.0
Na 0.419 0.843 0.304
Na 0.984 0.444 0.682
Na 0.740 0.990 0.633
Na 0.218 0.100 0.488
Na 0.147 0.379 0.295
Zn 0.757 0.213 0.419
Zn 0.979 0.937 0.131
Zn 0.209 0.881 0.678
Si 0.487 0.675 0.837
Si 0.681 0.520 0.300
Si 0.092 0.222 0.951
Cu 0.423 0.976 0.980
Se 0.052 0.976 0.953
Se 0.535 0.918 0.816
Se 0.662 0.282 0.241
Cl 0.550 0.611 0.165
Cl 0.435 0.533 0.694
Cl 0.739 0.620 0.940
Cl 0.217 0.623 0.900
Cl 0.398 0.301 0.938
Cl 0.034 0.355 0.081
Cl 0.848 0.275 0.832
Cl 0.803 0.967 0.421
Cl 0.088 0.358 0.494
Cl 0.608 0.256 0.567
Cl 0.148 0.125 0.688
Cl 0.902 0.724 0.658
Cl 0.356 0.851 0.525
Cl 0.094 0.717 0.150
Cl 0.203 0.089 0.277
Cl 0.633 0.954 0.137
Cl 0.971 0.644 0.375
Cl 0.499 0.564 0.415
Na has 6 or 7 Se/Cl at 2.57–3.04 Å; Zn has 4 Se/Cl at 2.21–2.42 Å; Si has 4 Se/Cl at 2.01–2.20 Å; Cu has 3 Se/Cl at 2.18–2.34 Å.

VASP's OSZICAR for S1 at 5 GPa, and the stress from its OUTCAR, to which the script adds a correction for the finite basis (the Pulay stress):
       N       E                     dE             d eps       ncg     rms          rms(c)
DAV:   1    -0.270238066733E+03   -0.27024E+03   -0.64934E+00  6632   0.147E+01    0.473E+00
DAV:   2    -0.270152966022E+03    0.85101E-01   -0.11674E+00  7720   0.162E+01    0.344E+00
DAV:   3    -0.270145957316E+03    0.70087E-02   -0.19412E-01  7840   0.355E+00    0.212E+00
DAV:   4    -0.270142602474E+03    0.33548E-02   -0.51566E-02  8016   0.253E+00    0.271E-01
DAV:   5    -0.270142750409E+03   -0.14794E-03   -0.21987E-02  7984   0.129E+00    0.218E-01
DAV:   6    -0.270142360520E+03    0.38989E-03   -0.16382E-03  8048   0.237E-01    0.172E-01
DAV:   7    -0.270141873548E+03    0.48697E-03   -0.54697E-04  7592   0.104E-01    0.614E-02
DAV:   8    -0.270141686897E+03    0.18665E-03   -0.18003E-04  7320   0.125E-01    0.329E-02
DAV:   9    -0.270141643645E+03    0.43252E-04   -0.20686E-05  4448   0.759E-02    0.136E-02
DAV:  10    -0.270141621196E+03    0.22449E-04   -0.96751E-05  6160   0.733E-02    0.110E-02
DAV:  11    -0.270141633416E+03   -0.12220E-04   -0.89709E-05  6120   0.358E-02    0.166E-02
DAV:  12    -0.270141631224E+03    0.21923E-05   -0.25388E-06  3224   0.117E-02
   1 F= -.27014163E+03 E0= -.27014163E+03  d E =-.339263E-27
  in kB      49.26129    49.63766    49.76880    -0.03284    -0.06185    -0.17162
  external pressure =       49.56 kB  Pullay stress =        0.00 kB

S747 at 5 GPa, as DFT relaxed it:
P1; a 3.477, b 14.017, c 14.526, α 107.7, β 96.0, γ 95.6
Na 0.321 0.716 0.413
Na 0.632 0.680 0.053
Na 0.590 0.490 0.166
Na 0.984 0.397 0.906
Na 0.176 0.429 0.485
Zn 0.817 0.849 0.277
Zn 0.855 0.252 0.104
Zn 0.844 0.660 0.586
Si 0.592 0.819 0.887
Si 0.124 0.100 0.733
Si 0.004 0.167 0.367
Cu 0.217 0.439 0.704
Se 0.048 0.713 0.883
Se 0.554 0.025 0.639
Se 0.534 0.262 0.346
Cl 0.499 0.508 0.851
Cl 0.704 0.548 0.432
Cl 0.747 0.684 0.273
Cl 0.084 0.551 0.065
Cl 0.520 0.317 0.001
Cl 0.695 0.371 0.599
Cl 0.211 0.253 0.750
Cl 0.552 0.862 0.766
Cl 0.925 0.804 0.556
Cl 0.054 0.137 0.494
Cl 0.245 0.831 0.152
Cl 0.066 0.390 0.236
Cl 0.695 0.944 0.004
Cl 0.161 0.084 0.867
Cl 0.883 0.037 0.252
Cl 0.394 0.910 0.392
Cl 0.301 0.146 0.103
Cl 0.356 0.609 0.659
Na has 6 or 7 Se/Cl at 2.54–3.20 Å; Zn has 4 or 5 Cl at 2.18–2.48 Å; Si has 4 Se/Cl at 2.00–2.27 Å; Cu has 3 Cl at 2.14–2.44 Å.

VASP's OSZICAR for S747 at 5 GPa, and the stress from its OUTCAR, to which the script adds a correction for the finite basis (the Pulay stress):
       N       E                     dE             d eps       ncg     rms          rms(c)
DAV:   1    -0.269497299133E+03   -0.26950E+03   -0.65248E+00  7616   0.199E+01    0.441E+00
DAV:   2    -0.269447186497E+03    0.50113E-01   -0.14690E+00  8688   0.168E+01    0.335E+00
DAV:   3    -0.269429258847E+03    0.17928E-01   -0.14378E-01  8648   0.275E+00    0.221E+00
DAV:   4    -0.269417556902E+03    0.11702E-01   -0.80271E-02  8712   0.241E+00    0.568E-01
DAV:   5    -0.269418796322E+03   -0.12394E-02   -0.49739E-02  8832   0.109E+00    0.360E-01
DAV:   6    -0.269417747464E+03    0.10489E-02   -0.27223E-03  8504   0.246E-01    0.277E-01
DAV:   7    -0.269416409559E+03    0.13379E-02   -0.20902E-03  8656   0.259E-01    0.102E-01
DAV:   8    -0.269416195038E+03    0.21452E-03   -0.66022E-04  8840   0.133E-01    0.657E-02
DAV:   9    -0.269416123698E+03    0.71340E-04   -0.96653E-05  7792   0.634E-02    0.379E-02
DAV:  10    -0.269416078042E+03    0.45656E-04   -0.11372E-04  7120   0.104E-01    0.125E-02
DAV:  11    -0.269416099376E+03   -0.21334E-04   -0.20809E-04  7464   0.428E-02    0.256E-02
DAV:  12    -0.269416092073E+03    0.73034E-05   -0.47606E-06  3608   0.165E-02
   1 F= -.26941609E+03 E0= -.26941609E+03  d E =-.896589E-24
  in kB      47.24344    49.87063    49.57747    -0.01474    -0.01506     0.04604
  external pressure =       48.90 kB  Pullay stress =        0.00 kB

S10 at 5 GPa, as DFT relaxed it:
P1; a 6.389, b 9.227, c 11.820, α 96.7, β 95.6, γ 94.4
Na 0.424 0.872 0.293
Na 0.850 0.391 0.718
Na 0.728 0.813 0.574
Na 0.181 0.086 0.496
Na 0.128 0.383 0.319
Zn 0.736 0.203 0.437
Zn 0.986 0.960 0.152
Zn 0.220 0.864 0.689
Si 0.537 0.697 0.853
Si 0.673 0.508 0.320
Si 0.049 0.239 0.959
Cu 0.442 0.008 0.967
Se 0.080 0.006 0.964
Se 0.561 0.916 0.794
Se 0.694 0.284 0.248
Cl 0.568 0.624 0.193
Cl 0.485 0.539 0.712
Cl 0.798 0.650 0.946
Cl 0.299 0.669 0.951
Cl 0.736 0.277 0.922
Cl 0.162 0.388 0.097
Cl 0.214 0.318 0.836
Cl 0.801 0.963 0.396
Cl 0.037 0.338 0.529
Cl 0.547 0.208 0.588
Cl 0.996 0.038 0.677
Cl 0.996 0.667 0.695
Cl 0.327 0.836 0.504
Cl 0.083 0.741 0.182
Cl 0.219 0.113 0.280
Cl 0.629 0.962 0.124
Cl 0.935 0.625 0.406
Cl 0.466 0.518 0.442
Na has 6 Se/Cl at 2.56–2.98 Å; Zn has 4 Se/Cl at 2.21–2.43 Å; Si has 4 Se/Cl at 2.02–2.22 Å; Cu has 3 Se/Cl at 2.21–2.34 Å.

VASP's OSZICAR for S10 at 5 GPa, and the stress from its OUTCAR, to which the script adds a correction for the finite basis (the Pulay stress):
       N       E                     dE             d eps       ncg     rms          rms(c)
DAV:   1    -0.270027076975E+03   -0.27003E+03   -0.66621E+00  6752   0.146E+01    0.495E+00
DAV:   2    -0.269926081131E+03    0.10100E+00   -0.13721E+00  7496   0.171E+01    0.354E+00
DAV:   3    -0.269916877528E+03    0.92036E-02   -0.23951E-01  7880   0.382E+00    0.217E+00
DAV:   4    -0.269913067579E+03    0.38099E-02   -0.55586E-02  7968   0.281E+00    0.302E-01
DAV:   5    -0.269913517769E+03   -0.45019E-03   -0.24195E-02  7936   0.121E+00    0.229E-01
DAV:   6    -0.269913061627E+03    0.45614E-03   -0.17357E-03  8216   0.267E-01    0.182E-01
DAV:   7    -0.269912607889E+03    0.45374E-03   -0.54959E-04  7840   0.155E-01    0.777E-02
DAV:   8    -0.269912367756E+03    0.24013E-03   -0.23546E-04  7456   0.891E-02    0.327E-02
DAV:   9    -0.269912304797E+03    0.62959E-04   -0.61693E-05  6192   0.606E-02    0.195E-02
DAV:  10    -0.269912311246E+03   -0.64488E-05   -0.98081E-05  6368   0.712E-02
   1 F= -.26991231E+03 E0= -.26991231E+03  d E =-.568022E-13
  in kB      49.29384    49.65392    49.24663     0.07552     0.14985     0.25365
  external pressure =       49.40 kB  Pullay stress =        0.00 kB

ZnSe at 5 GPa, as DFT relaxed it:
F-43m; a 5.529, b 5.529, c 5.529, α 90.0, β 90.0, γ 90.0
Zn 4c 0.250 0.250 0.250
Se 4b 0.500 0.000 0.000
Zn has 4 Se at 2.39 Å.

VASP's OSZICAR for ZnSe at 5 GPa, and the stress from its OUTCAR, to which the script adds a correction for the finite basis (the Pulay stress):
       N       E                     dE             d eps       ncg     rms          rms(c)
DAV:   1    -0.243209006919E+02   -0.24321E+02   -0.68427E-01  1568   0.214E+01    0.125E+00
DAV:   2    -0.242714895487E+02    0.49411E-01   -0.35838E-01  1728   0.176E+01    0.173E-01
DAV:   3    -0.242715069648E+02   -0.17416E-04   -0.11702E-02  1712   0.309E+00    0.124E-01
DAV:   4    -0.242714664575E+02    0.40507E-04   -0.20810E-03  1680   0.622E-01    0.586E-02
DAV:   5    -0.242714673484E+02   -0.89090E-06   -0.16971E-04  1616   0.227E-01    0.174E-02
DAV:   6    -0.242714610241E+02    0.63243E-05   -0.30757E-05  1648   0.482E-02    0.822E-03
DAV:   7    -0.242714778356E+02   -0.16811E-04   -0.27231E-06  1568   0.216E-02    0.111E-03
DAV:   8    -0.242714798335E+02   -0.19979E-05   -0.77823E-08  1280   0.150E-03    0.471E-04
DAV:   9    -0.242714801899E+02   -0.35632E-06   -0.30127E-08   880   0.104E-03
   1 F= -.24271480E+02 E0= -.24271480E+02  d E =-.327222E-26
  in kB      48.40748    48.40748    48.40748     0.00000    -0.00000    -0.00000
  external pressure =       48.41 kB  Pullay stress =        0.00 kB

Cu3Se2 at 5 GPa, as DFT relaxed it:
P-421m; a 6.134, b 6.134, c 4.305, α 90.0, β 90.0, γ 90.0
Cu 2b 0.000 0.000 0.500
Cu 4e 0.354 0.854 0.267
Se 4e 0.236 0.736 0.773
Cu has 4 Se at 2.36–2.47 Å.

VASP's OSZICAR for Cu3Se2 at 5 GPa, and the stress from its OUTCAR, to which the script adds a correction for the finite basis (the Pulay stress):
       N       E                     dE             d eps       ncg     rms          rms(c)
DAV:   1    -0.122592755833E+03   -0.12259E+03   -0.66174E+00  8376   0.442E+01    0.116E+01
DAV:   2    -0.122031284479E+03    0.56147E+00   -0.73938E+00  7216   0.701E+01    0.773E+00
DAV:   3    -0.121703619284E+03    0.32767E+00   -0.23242E+00  7144   0.404E+01    0.249E+00
DAV:   4    -0.121659082778E+03    0.44537E-01   -0.39303E-01  7552   0.130E+01    0.136E+00
DAV:   5    -0.121673911997E+03   -0.14829E-01   -0.14924E-01  7484   0.388E+00    0.824E-01
DAV:   6    -0.121672783615E+03    0.11284E-02   -0.82309E-03  8976   0.124E+00    0.965E-01
DAV:   7    -0.121673848343E+03   -0.10647E-02   -0.55888E-03  9628   0.102E+00    0.142E+00
DAV:   8    -0.121672910210E+03    0.93813E-03   -0.78827E-03  7528   0.262E+00    0.206E+00
DAV:   9    -0.121673657687E+03   -0.74748E-03   -0.40437E-03 11344   0.458E-01    0.217E+00
DAV:  10    -0.121673714655E+03   -0.56968E-04   -0.77040E-05  6560   0.848E-02    0.217E+00
DAV:  11    -0.121673748919E+03   -0.34264E-04   -0.88160E-06  5384   0.349E-02    0.221E+00
DAV:  12    -0.121673707595E+03    0.41323E-04   -0.31298E-06  3608   0.290E-02    0.220E+00
DAV:  13    -0.121673625403E+03    0.82193E-04   -0.33768E-06  3576   0.328E-02    0.217E+00
DAV:  14    -0.121673547417E+03    0.77986E-04   -0.39913E-06  3532   0.330E-02    0.214E+00
DAV:  15    -0.121673283264E+03    0.26415E-03   -0.49422E-05  8100   0.125E-01    0.201E+00
DAV:  16    -0.121673126435E+03    0.15683E-03   -0.27196E-05  7384   0.551E-02    0.191E+00
DAV:  17    -0.121672862978E+03    0.26346E-03   -0.81248E-05  8152   0.867E-02    0.168E+00
DAV:  18    -0.121672216516E+03    0.64646E-03   -0.68766E-04  8120   0.331E-01    0.105E+00
DAV:  19    -0.121671913883E+03    0.30263E-03   -0.56483E-04  8912   0.280E-01    0.537E-01
DAV:  20    -0.121671825904E+03    0.87979E-04   -0.31856E-04  9616   0.220E-01    0.190E-01
DAV:  21    -0.121671822707E+03    0.31969E-05   -0.66011E-05  8276   0.758E-02    0.668E-02
DAV:  22    -0.121671823298E+03   -0.59096E-06   -0.34254E-06  3548   0.179E-02
   1 F= -.12167182E+03 E0= -.12164845E+03  d E =-.467448E-01
  in kB      41.01922    41.01922    41.94234     0.00000     0.00000     0.00000
  external pressure =       41.33 kB  Pullay stress =        0.00 kB

Cu at 5 GPa, as DFT relaxed it:
Fm-3m; a 3.525, b 3.525, c 3.525, α 90.0, β 90.0, γ 90.0
Cu 4a 0.000 0.000 0.000
Cu has 12 neighbours at 2.49 Å.

VASP's OSZICAR for Cu at 5 GPa, and the stress from its OUTCAR, to which the script adds a correction for the finite basis (the Pulay stress):
       N       E                     dE             d eps       ncg     rms          rms(c)
DAV:   1    -0.106142078120E+02   -0.10614E+02   -0.62123E-01  6008   0.832E+00    0.309E+00
DAV:   2    -0.105626674728E+02    0.51540E-01   -0.90402E-01  7300   0.104E+01    0.150E+00
DAV:   3    -0.105411937765E+02    0.21474E-01   -0.14431E-01  7244   0.390E+00    0.904E-02
DAV:   4    -0.105416358195E+02   -0.44204E-03   -0.14207E-03  7144   0.237E-01    0.389E-02
DAV:   5    -0.105416467970E+02   -0.10977E-04   -0.19030E-05  6572   0.539E-02    0.213E-02
DAV:   6    -0.105416409282E+02    0.58688E-05   -0.31759E-05  7156   0.484E-02    0.132E-03
DAV:   7    -0.105416411710E+02   -0.24273E-06   -0.40989E-07  6704   0.533E-03
   1 F= -.10541641E+02 E0= -.10540886E+02  d E =-.151018E-02
  in kB      37.85456    37.85456    37.85456    -0.00000    -0.00000     0.00000
  external pressure =       37.85 kB  Pullay stress =        0.00 kB

Na2ZnCl4 at 5 GPa, as DFT relaxed it:
Pbam; a 6.621, b 11.019, c 3.625, α 90.0, β 90.0, γ 90.0
Na 4h 0.091 0.679 0.500
Zn 2a 0.500 0.500 0.000
Cl 4g 0.119 0.200 0.000
Cl 4h 0.243 0.951 0.500
Na has 7 Cl at 2.65–3.17 Å; Zn has 6 Cl at 2.34–2.48 Å.

VASP's OSZICAR for Na2ZnCl4 at 5 GPa, and the stress from its OUTCAR, to which the script adds a correction for the finite basis (the Pulay stress):
       N       E                     dE             d eps       ncg     rms          rms(c)
DAV:   1    -0.100970645111E+03   -0.10097E+03   -0.29441E+00  5488   0.238E+01    0.227E+00
DAV:   2    -0.100923934197E+03    0.46711E-01   -0.49217E-01  5816   0.175E+01    0.136E+00
DAV:   3    -0.100924642461E+03   -0.70826E-03   -0.25710E-02  6224   0.245E+00    0.688E-01
DAV:   4    -0.100923725077E+03    0.91738E-03   -0.63712E-03  6512   0.613E-01    0.118E-01
DAV:   5    -0.100923305885E+03    0.41919E-03   -0.83322E-04  5928   0.354E-01    0.602E-02
DAV:   6    -0.100923248994E+03    0.56890E-04   -0.18406E-04  6208   0.140E-01    0.310E-02
DAV:   7    -0.100923222370E+03    0.26624E-04   -0.12743E-05  4048   0.644E-02    0.110E-02
DAV:   8    -0.100923191238E+03    0.31132E-04   -0.22027E-06  2848   0.428E-02    0.123E-03
DAV:   9    -0.100923193133E+03   -0.18949E-05   -0.17261E-06  2688   0.174E-02
   1 F= -.10092319E+03 E0= -.10092319E+03  d E =-.115565E-13
  in kB      50.17292    50.06841    50.15552    -0.00000     0.00000     0.00000
  external pressure =       50.13 kB  Pullay stress =        0.00 kB

SiCl4 at 5 GPa, as DFT relaxed it:
Pa-3; a 9.488, b 9.488, c 9.488, α 90.0, β 90.0, γ 90.0
Si 8c 0.372 0.628 0.128
Cl 8c 0.250 0.750 0.750
Cl 24d 0.751 0.492 0.996
Si has 4 Cl at 2.00–2.01 Å.

VASP's OSZICAR for SiCl4 at 5 GPa, and the stress from its OUTCAR, to which the script adds a correction for the finite basis (the Pulay stress):
       N       E                     dE             d eps       ncg     rms          rms(c)
DAV:   1    -0.310030259641E+03   -0.31003E+03   -0.74225E+00  1472   0.872E+00    0.706E+00
DAV:   2    -0.309990629298E+03    0.39630E-01   -0.18585E-01  1536   0.106E+00    0.467E+00
DAV:   3    -0.309989508113E+03    0.11212E-02   -0.80092E-02  1616   0.615E-01    0.234E-01
DAV:   4    -0.309988486923E+03    0.10212E-02   -0.57926E-03  1656   0.202E-01    0.192E-01
DAV:   5    -0.309988472207E+03    0.14716E-04   -0.91523E-04  1680   0.637E-02    0.106E-01
DAV:   6    -0.309988510516E+03   -0.38309E-04   -0.11329E-04  1680   0.262E-02    0.371E-02
DAV:   7    -0.309988511818E+03   -0.13011E-05   -0.18454E-05  1128   0.137E-02
   1 F= -.30998851E+03 E0= -.30998851E+03  d E =-.178625E-16
  in kB      49.62985    49.62985    49.62985    -0.00000     0.00000     0.00000
  external pressure =       49.63 kB  Pullay stress =        0.00 kB

NaCl at 5 GPa, as DFT relaxed it:
Fm-3m; a 5.326, b 5.326, c 5.326, α 90.0, β 90.0, γ 90.0
Na 4a 0.000 0.000 0.000
Cl 4b 0.500 0.000 0.000
Na has 6 Cl at 2.66 Å.

VASP's OSZICAR for NaCl at 5 GPa, and the stress from its OUTCAR, to which the script adds a correction for the finite basis (the Pulay stress):
       N       E                     dE             d eps       ncg     rms          rms(c)
DAV:   1    -0.132465765272E+02   -0.13247E+02   -0.30101E-01  2272   0.261E+00    0.783E-01
DAV:   2    -0.132452751437E+02    0.13014E-02   -0.74214E-03  2240   0.593E-01    0.496E-01
DAV:   3    -0.132447848240E+02    0.49032E-03   -0.19303E-03  2432   0.372E-01    0.500E-02
DAV:   4    -0.132446479064E+02    0.13692E-03   -0.18572E-04  2432   0.108E-01    0.254E-02
DAV:   5    -0.132445920965E+02    0.55810E-04   -0.55331E-06  2336   0.139E-02    0.411E-03
DAV:   6    -0.132445713899E+02    0.20707E-04   -0.75836E-07  2336   0.396E-03    0.174E-03
DAV:   7    -0.132445688033E+02    0.25866E-05   -0.22218E-08  1712   0.946E-04    0.161E-03
DAV:   8    -0.132445712715E+02   -0.24682E-05   -0.11242E-08  1120   0.352E-04    0.144E-04
DAV:   9    -0.132445713382E+02   -0.66724E-07   -0.49587E-10  1040   0.113E-04
   1 F= -.13244571E+02 E0= -.13244571E+02  d E =-.547357E-40
  in kB      50.37719    50.37719    50.37719     0.00000    -0.00000    -0.00000
  external pressure =       50.38 kB  Pullay stress =        0.00 kB
